# Molecular dynamics: survival, melting and thermal motion: Sr3Y13Al4, polymorph S6

Sr3Y13Al4 is treated as an alloy, with no charges.

Heating polymorph S6 at 20 K/ps and zero pressure in the learned potential (320 atoms, classical nuclei, and no surface, so a crystal superheats); ± is the standard error over runs, or half the step between readings if larger
run   mean order stays under 0.25 (K)  all atoms flow (K)  run ended (K)
1     1711                             1711                1910, flowing
2     1751                             1751                1910, flowing
3     1791                             1751                1950, flowing
mean  1751 ± 23                        1738 ± 20

The melt less the crystal, both at 1230 K; ± is from five blocks of 8 ps in all, doubled for their correlation, and leaves out slower swings of the melt, which may not have settled in so short a run
enthalpy, the heat of melting (meV/atom)  99 ± 12
change of volume (Å³/atom)                1.14 ± 0.17

A slab of the crystal beside its melt, which began as a third of the box, 40 ps at each temperature after 4 ps of settling; the rise is between the run's first and last 6 ps, so it misses what melted sooner and can be small where the slab has gone; ± is from the enthalpy's scatter, allowing for its correlation; only growth shows that a run is below the melting point, since a slab can stand this long above it
T (K)  enthalpy's rise (% of the heat of melting)  slab's atoms still in place, steadiest element (%)  melt on the lattice (%)
980    -4 ± 3                                      100                                                 2 to 3
1100   -11 ± 4                                     100                                                 2 to 2
1230   -2 ± 4                                      100                                                 3 to 4
1350   -8 ± 5                                      98                                                  2 to 2
1470   8 ± 8                                       87                                                  3 to 2
1590   37 ± 8                                      4                                                   2 to 2

Fixed temperatures, 50 ps each; ± is from five blocks; the enthalpy is from the crystal at rest; order is 1 at rest, and falls to 0 in a liquid but also where whole layers slide or groups turn; moves are over the last 40 ps, after settling; relaxed is the last frame at 0 K against the start
T set (K)  found (K)  enthalpy (meV/atom)  V (Å³/atom)     mean order  elements' order  atoms beyond 2 Å, 6 Å (%)  relaxed (meV/atom)
300        307        80.5 ± 0.5           32.015 ± 0.016  0.96        0.95 to 0.97     0, 0                       0.0
550        546        145.1 ± 1.2          32.287 ± 0.018  0.91        0.89 to 0.94     0, 0                       0.0
825        845        227.7 ± 2.4          32.643 ± 0.021  0.89        0.86 to 0.91     2, 0                       0.0
1100       1110       306.5 ± 5.2          33.096 ± 0.065  0.60        0.56 to 0.75     5, 0                       0.0
1350       1370       388.2 ± 2.4          33.711 ± 0.074  0.76        0.67 to 0.82     5, 2                       1.0

Straight lines through the runs set at 300, 550, 825 and 1100 K, against the temperatures found
volume expansion (10⁻⁶/K)  41 ± 3
heat capacity (k/atom)     3.26 ± 0.07

Motion with no defects put in: the thermal factor B at 300 K, which is 8π² times an atom's variance along one direction, among those that kept to one site; and the moves from start to end of 40 ps at 1350 K; D is an upper limit where under two atoms went 6 Å
element  B (Å²)       atoms in B  atoms beyond 2 Å  beyond 6 Å  D (cm²/s)
Al       1.15 ± 0.06  64          0 of 64           0           not resolved
Sr       2.23 ± 0.12  48          16 of 48          8           7.92e-6 ± 2.61e-6
Y        0.88 ± 0.04  208         0 of 208          0           not resolved

Wall time and hardware
Molecular dynamics (heating, beside the melt, fixed temperatures) in the learned potential, 320 to 960 atoms, 280706 configurations: 2249 s on one NVIDIA H100 shared with up to 1 other run
